# The removal of an element for F1-1: Zn4Cu5Si2

Its self-consistent runs, the preliminary ones and those for corrections included. Energies and band edges depend on the cutoff and k-points, and different programs and functionals share no zero
| Program | Functional | Cutoff (eV) | Cell | Å³/atom | k-points | Energy (eV) | Pressure (GPa) | Largest force (eV/Å) |
| --- | --- | --- | --- | --- | --- | --- | --- | --- |
| VASP | r2scan+rvv10 (spin) | 500 | Cu10Si4 | 13.292 | 11 | −137.16989 |  | 0.1897 |
| VASP | r2scan+rvv10 | 600 | Cu10Si4 | 13.062 | 38 | −136.89724 | 0.028 | 0.0056 |
| VASP | r2scan+rvv10 (spin) | 500 | Cu10Si4 | 19.900 | 10 | −130.42736 |  | 0.5790 |
| VASP | r2scan+rvv10 | 600 | Cu10Si4 | 13.107 | 14 | −136.92864 | −0.309 | 0.2470 |
| VASP | r2scan+rvv10 | 600 | Cu10Si4 | 13.074 | 18 | −136.87244 | −0.020 | 0.0113 |
| VASP | r2scan+rvv10 | 600 | Cu10Si4 | 13.068 | 38 | −136.89722 | −0.090 | 0.0011 |
| VASP | r2scan+rvv10 (spin) | 500 | Cu10Si4 | 13.062 | 45 | −136.94770 |  | 0.1400 |
| VASP | r2scan+rvv10 | 500 | Cu10Si4 | 13.062 | 45 | −136.94770 |  | 0.1387 |
| VASP | r2scan+rvv10 | 600 | Cu10Si4 | 13.062 | 73 | −136.88777 | −0.187 | 0.1006 |
| VASP | r2scan+rvv10 | 600 | Cu10Si4 | 13.070 | 73 | −136.89130 | −0.095 | 0.0052 |
| VASP | r2scan+rvv10 (spin) | 500 | Cu10Si4 | 13.068 | 45 | −136.94753 |  | 0.1372 |
| VASP | r2scan+rvv10 | 500 | Cu10Si4 | 13.068 | 45 | −136.94753 |  | 0.1368 |
| VASP | r2scan+rvv10 | 600 | Cu10Si4 | 13.068 | 73 | −136.88787 | −0.255 | 0.0997 |
| VASP | r2scan+rvv10 | 600 | Cu10Si4 | 13.069 | 73 | −136.89133 | 0.115 | 0.0015 |
| VASP | r2scan+rvv10 (spin) | 500 | Si8Cu30 | 11.723 | 4 | −389.61395 |  | 0.0376 |
| VASP | r2scan+rvv10 | 600 | Si8Cu30 | 11.544 | 4 | −389.44534 | 0.117 | 0.0029 |
| VASP | r2scan+rvv10 (spin) | 500 | Si8Cu30 | 11.544 | 8 | −389.62526 |  | 0.0401 |
| VASP | r2scan+rvv10 | 500 | Si8Cu30 | 11.544 | 8 | −389.62529 |  | 0.0396 |
| VASP | r2scan+rvv10 | 600 | Si8Cu30 | 11.544 | 10 | −389.33447 | −0.016 | 0.0331 |
| VASP | r2scan+rvv10 (spin) | 500 | Cu16Si4 | 11.700 | 4 | −205.63781 |  | 0.0251 |
| VASP | r2scan+rvv10 | 600 | Cu16Si4 | 11.545 | 6 | −205.21807 | 0.127 | 0.0027 |
| VASP | r2scan+rvv10 (spin) | 500 | Cu16Si4 | 11.545 | 11 | −205.45633 |  | 0.2120 |
| VASP | r2scan+rvv10 | 500 | Cu16Si4 | 11.545 | 11 | −205.45634 |  | 0.2120 |
| VASP | r2scan+rvv10 | 600 | Cu16Si4 | 11.545 | 22 | −205.35484 | −0.018 | 0.1919 |
| VASP | r2scan+rvv10 (spin) | 500 | Cu10Si4 | 12.410 | 12 | −140.04992 |  | 0.2706 |
| VASP | r2scan+rvv10 | 600 | Cu10Si4 | 11.938 | 18 | −140.15053 | 0.073 | 0.0014 |
| VASP | r2scan+rvv10 (spin) | 500 | Cu10Si4 | 13.069 | 11 | −137.22192 |  | 0.2421 |
| VASP | r2scan+rvv10 | 600 | Cu10Si4 | 13.074 | 18 | −136.87287 | −0.042 | 0.0149 |
| VASP | r2scan+rvv10 | 600 | Cu10Si4 | 13.069 | 73 | −136.89133 | −0.177 | 0.0017 |
